# The filling of voids for F1-1: Y12ZnSn4

Its self-consistent runs, the preliminary ones and those for corrections included. Energies and band edges depend on the cutoff and k-points, and different programs and functionals share no zero
| Program | Functional | Cutoff (eV) | Cell | Å³/atom | k-points | Energy (eV) | Pressure (GPa) | Largest force (eV/Å) |
| --- | --- | --- | --- | --- | --- | --- | --- | --- |
| VASP | r2scan+rvv10 (spin) | 500 | Y12Zn1Sn4 | 28.769 | 6 | −355.71048 |  | 0.0588 |
| VASP | r2scan+rvv10 (spin) | 600 | Y12Zn1Sn4 | 28.824 | 9 | −355.67018 | 0.002 | 0.0057 |
| VASP | r2scan+rvv10 (spin) | 500 | Y16O24 | 14.932 | 3 | −616.49369 |  | 0.0348 |
| VASP | r2scan+rvv10 | 600 | Y16O24 | 14.838 | 3 | −616.45415 | 0.051 | 0.0032 |
| VASP | r2scan+rvv10 | 600 | Y16O24 | 14.838 | 7 | −616.45543 | 0.046 | 0.0032 |
| VASP | r2scan+rvv10 (spin) | 500 | Y10Sn6 | 28.647 | 4 | −361.02532 |  | 0.0621 |
| VASP | r2scan+rvv10 (spin) | 600 | Y10Sn6 | 28.359 | 9 | −360.97263 | 0.002 | 0.0121 |
| VASP | r2scan+rvv10 (spin) | 600 | Y10Sn6 | 28.359 | 9 | −360.97263 | 0.007 | 0.0124 |
| VASP | r2scan+rvv10 (spin) | 500 | Y10Sn6 | 28.359 | 12 | −360.92973 |  | 0.0174 |
| VASP | r2scan+rvv10 | 500 | Y10Sn6 | 28.359 | 12 | −360.91715 |  | 0.0025 |
| VASP | r2scan+rvv10 (spin) | 600 | Y10Sn6 | 28.359 | 20 | −360.94903 | 0.005 | 0.0122 |
| VASP | r2scan+rvv10 (spin) | 500 | Y8Zn4 | 25.860 | 9 | −197.83976 |  | 0.1263 |
| VASP | r2scan+rvv10 | 600 | Y8Zn4 | 25.525 | 9 | −197.87059 | −0.041 | 0.0048 |
| VASP | r2scan+rvv10 | 600 | Y8Zn4 | 25.525 | 30 | −197.90396 | 0.138 | 0.0813 |
| VASP | r2scan+rvv10 (spin) | 500 | Y8Zn4 | 25.525 | 24 | −197.89716 |  | 0.0914 |
| VASP | r2scan+rvv10 | 500 | Y8Zn4 | 25.525 | 24 | −197.89714 |  | 0.0908 |
| VASP | r2scan+rvv10 | 600 | Y8Zn4 | 25.525 | 39 | −197.90337 | 0.166 | 0.0842 |
